# Local structure and the atoms' vibrations: Ga2Sb5F21, polymorph S10

The nominal charges in Ga2Sb5F21 are Ga +3, Sb +3 and F -1.

Local structure and the atoms' vibrations of polymorph S10: near contacts, from the learned potential's harmonic phonons
| Pair | Contacts in the primitive cell | Mean length (Å) | Static variance (Å²) | Thermal σ² at 20 K (Å²) | At 300 K | Range of lengths (Å) | Range of σ² at 300 K |
| --- | --- | --- | --- | --- | --- | --- | --- |
| Ga–F | 12 | 1.882 | 0.0005 | 0.0025 | 0.0035 | 1.852 to 1.917 | 0.0031 to 0.0041 |
| Sb–F | 20 | 2.027 | 0.0150 | 0.0025 | 0.0043 | 1.901 to 2.218 | 0.0020 to 0.0090 |

The atoms' vibrations in S10, where β is the reduced partition function ratio for a nominal isotope one unit heavier than the element's mean mass
| Element | Kinetic energy at 300 K (meV) | Mean force constant (N/m) | 1000 ln β per mass unit at 300 K | At 600 K |
| --- | --- | --- | --- | --- |
| F | 47.12 | 137 | 16.14 | 4.30 |
| Ga | 45.25 | 382 | 3.54 | 0.93 |
| Sb | 42.18 | 358 | 1.07 | 0.29 |

Limits and warnings
The motion is harmonic, so the peaks are symmetric. These values have no error bar of their own.
With the force constants interpolated between the supercell's own wave vectors, S10 has imaginary modes down to 0.62i THz, which are left out of any sum that meets them. At q = (0, −2/11, 1/11) in the conventional cell's reciprocal axes, interpolation gives 0.62i THz, and a supercell that holds that wave vector gives 0.22 THz. So that mode is an artefact of the interpolation. False softness tends to overstate the atoms' thermal motion, and makes other values that hang on the lowest modes less sure.
In S10 46% of the rms force at 600 K isn't harmonic, so its values at that temperature and above are rough.
No separate long-range electric term is added to the phonons, so the splitting of longitudinal from transverse optical modes is missing at Γ and rough near it.

Wall time and hardware
The phonons, the pair distributions and the neutron spectra together, in the learned potential, for S10 (28 atoms in the cell): 39 s on one H100 and 20 CPU cores, both shared with up to five other calculations.
